# The removal of one atom for F1-1: Na2Li3In2Cu3Ag2Sn4S2O12

Its self-consistent runs, the preliminary ones and those for corrections included. Energies and band edges depend on the cutoff and k-points, and different programs and functionals share no zero
| Program | Functional | Cutoff (eV) | Cell | Å³/atom | k-points | Energy (eV) | Pressure (GPa) | Largest force (eV/Å) |
| --- | --- | --- | --- | --- | --- | --- | --- | --- |
| VASP | r2scan+rvv10 | 600 | Na2Li3Ag1Cu3In2Sn4O12S2 | 14.514 | 7 | −337.84447 | 0.235 | 0.7131 |
| VASP | r2scan+rvv10 (spin) | 600 | Na2Li3Ag1Cu3In2Sn4O12S2 | 14.514 | 7 | −337.89462 | 0.234 | 0.6438 |
| VASP | r2scan+rvv10 (spin) | 600 | Na2Li3Ag1Cu3In2Sn4O12S2 | 14.514 | 7 | −337.89461 | 0.218 | 0.6438 |
| VASP | r2scan+rvv10 (spin) | 600 | Na2Li3Ag1Cu3In2Sn4O12S2 | 14.462 | 7 | −338.09075 | 0.047 | 0.0301 |
| VASP | r2scan+rvv10 | 600 | Na2Li3Ag1Cu3In2Sn4O12S2 | 14.392 | 7 | −338.17865 | 0.041 | 0.3976 |
| VASP | r2scan+rvv10 (spin) | 600 | Na2Li3Ag1Cu3In2Sn4O12S2 | 14.392 | 7 | −338.17865 | 0.059 | 0.3973 |
| VASP | r2scan+rvv10 (spin) | 600 | Na2Li3Ag1Cu3In2Sn4O12S2 | 14.392 | 7 | −338.17865 | 0.044 | 0.3971 |
| VASP | r2scan+rvv10 | 600 | Na2Li3Ag1Cu3In2Sn4O12S2 | 14.308 | 7 | −338.26670 | 0.038 | 0.0179 |
| VASP | r2scan+rvv10 | 600 | Na2Li3Ag1Cu3In2Sn4O12S2 | 14.352 | 7 | −338.26652 | −0.036 | 0.0161 |
| VASP | r2scan+rvv10 (spin) | 600 | Na2Li3Ag1Cu3In2Sn4O12S2 | 14.321 | 7 | −338.26653 | 0.049 | 0.0266 |
| VASP | r2scan+rvv10 (spin) | 600 | Na2Li3Ag1Cu3In2Sn4O12S2 | 14.310 | 7 | −338.26668 | 0.006 | 0.0239 |
| VASP | r2scan+rvv10 (spin) | 600 | Na2Li3Ag1Cu3In2Sn4O12S2 | 14.317 | 7 | −338.26661 | −0.133 | 0.0284 |
| VASP | r2scan+rvv10 (spin) | 600 | Na2Li3Ag1Cu3In2Sn4O12S2 | 14.341 | 7 | −338.26649 | −0.039 | 0.0200 |
| VASP | r2scan+rvv10 | 600 | Na2Li3Ag1Cu3In2Sn4O12S2 | 14.325 | 7 | −338.26689 | 0.023 | 0.0160 |
| VASP | r2scan+rvv10 | 600 | Na2Li3Ag1Cu3In2Sn4O12S2 | 14.325 | 19 | −338.27371 | −0.022 | 0.0163 |
| VASP | r2scan+rvv10 | 600 | Na2Li3Ag2Cu3In2Sn4O12S2 | 14.099 | 7 | −357.03046 | −0.081 | 0.0189 |
| VASP | r2scan+rvv10 | 600 | Na2Li3Ag2Cu3In2Sn4O12S2 | 14.099 | 19 | −357.03020 | 0.096 | 0.0192 |
| VASP | r2scan+rvv10 | 600 | Na2Li3Ag1Cu3In2Sn4O12S2 | 14.325 | 19 | −338.27371 | −0.015 | 0.0171 |
| VASP | r2scan+rvv10 (spin) | 500 | In16O24 | 13.093 | 4 | −570.43758 |  | 0.0326 |
| VASP | r2scan+rvv10 | 600 | In16O24 | 13.003 | 3 | −570.41631 | 0.024 | 0.0049 |
| VASP | r2scan+rvv10 | 600 | In16O24 | 13.003 | 8 | −570.43170 | 0.065 | 0.0064 |
| VASP | r2scan+rvv10 (spin) | 500 | Sn2O4 | 12.091 | 15 | −83.33456 |  | 0.0493 |
| VASP | r2scan+rvv10 | 600 | Sn2O4 | 12.034 | 12 | −83.33603 | −0.226 | 0.0032 |
| VASP | r2scan+rvv10 | 600 | Sn2O4 | 12.034 | 42 | −83.34061 | −0.148 | 0.0051 |
| VASP | r2scan+rvv10 (spin) | 500 | Na1In1S2 | 21.059 | 10 | −45.67285 |  | 0.0413 |
| VASP | r2scan+rvv10 | 600 | Na1In1S2 | 20.640 | 8 | −45.62071 | 0.138 | 0.0192 |
| VASP | r2scan+rvv10 | 600 | Na1In1S2 | 20.640 | 35 | −45.68149 | 0.060 | 0.0417 |
| VASP | r2scan+rvv10 (spin) | 500 | Li4Sn2O6 | 9.649 | 15 | −124.83000 |  | 0.0270 |
| VASP | r2scan+rvv10 | 600 | Li4Sn2O6 | 9.570 | 10 | −124.84735 | 0.087 | 0.0088 |
| VASP | r2scan+rvv10 | 600 | Li4Sn2O6 | 9.570 | 60 | −124.85040 | 0.076 | 0.0086 |
| VASP | r2scan+rvv10 (spin) | 500 | Na4S2O8 | 12.435 | 12 | −103.03082 |  | 0.0555 |
| VASP | r2scan+rvv10 | 600 | Na4S2O8 | 12.143 | 7 | −103.09043 | 0.019 | 0.0029 |
| VASP | r2scan+rvv10 | 600 | Na4S2O8 | 12.143 | 28 | −103.09106 | 0.049 | 0.0031 |
| VASP | r2scan+rvv10 (spin) | 500 | Na4In4Sn4O16 | 12.288 | 8 | −346.30389 |  | 0.1001 |
| VASP | r2scan+rvv10 | 600 | Na4In4Sn4O16 | 12.152 | 8 | −346.31914 | 0.001 | 0.0151 |
| VASP | r2scan+rvv10 | 600 | Na4In4Sn4O16 | 12.152 | 20 | −346.32817 | 0.006 | 0.0152 |
